# The linear electro-optic effect: KRbAgSn3F9, polymorph F1

The nominal charges in KRbAgSn3F9 are K +1, Rb +1, Ag +1, Sn +2 and F -1.

## Ordering F1-1 (P1)

It stands for 66% of the polymorph at 300 K. Its modes are its own, so what follows isn't averaged with other orderings.

The modes are from r²SCAN+rVV10, and the response to a field from r²SCAN, in our DFT code.

A field changes the inverse of ε∞ by r times the field, which is the linear electro-optic effect. In a field too fast for the crystal to change its shape, r has two parts. The electrons' is −4d/n⁴ along a principal axis, from the second-harmonic tensor d that was calculated with the piezoelectricity. In pm/V, with the light's pairs xx, yy, zz, yz, xz and xy as rows and the field along x, y and z as columns, it is:

```
-1.030   0.133  -0.038
 0.428   0.795   0.043
 0.069  -0.102  -0.010
 0.022   0.057  -0.091
-0.052   0.023   0.061
 0.102   0.448   0.017
```

The ions' part comes from modes that both carry a dipole p and have a Raman tensor R. A field E moves the mode by p·E/ω², which changes ε∞ by 4πR/V times that. The dipoles and tensors are those calculated for the infrared and Raman spectra. Each mode gives the following to r₂₂, the largest entry of the whole, and to its own largest entry, in pm/V:

| cm⁻¹ | Symmetry | Size of p (e/√amu) | Size of R (Å²/√amu) | To r₂₂ | Its largest |
| --- | --- | --- | --- | --- | --- |
| 20.0 | A | 0.0405 | 0.211 | 0.5951 | 0.8086 |
| 22.9 | A | 0.0273 | 0.076 | 0.0389 | 0.1101 |
| 30.7 | A | 0.0465 | 0.302 | -0.1723 | 0.5645 |
| 31.8 | A | 0.2350 | 0.514 | 4.4877 | 4.5149 |
| 38.9 | A | 0.0689 | 0.317 | -0.0540 | 0.4550 |
| 45.6 | A | 0.1422 | 0.251 | 0.3561 | 0.5823 |
| 50.9 | A | 0.0566 | 0.225 | 0.0457 | 0.1938 |
| 55.1 | A | 0.0735 | 0.138 | -0.0152 | 0.0931 |
| 57.1 | A | 0.1067 | 0.256 | -0.2765 | 0.2765 |
| 65.2 | A | 0.1218 | 0.240 | 0.2055 | 0.2055 |
| 66.9 | A | 0.0595 | 0.283 | -0.0581 | 0.1635 |
| 71.2 | A | 0.2891 | 0.273 | -0.2584 | 0.6117 |
| 72.7 | A | 0.4338 | 0.509 | -1.2361 | 1.2361 |
| 78.2 | A | 0.0622 | 0.271 | 0.0662 | 0.1280 |
| 81.9 | A | 0.1061 | 0.314 | -0.0074 | 0.1178 |
| 82.1 | A | 0.0634 | 0.312 | 0.1001 | 0.1001 |
| 84.3 | A | 0.1409 | 0.523 | 0.3759 | 0.3759 |
| 85.1 | A | 0.1700 | 0.389 | 0.1742 | 0.2774 |
| 86.6 | A | 0.1149 | 0.414 | -0.1515 | 0.1838 |
| 88.1 | A | 0.1632 | 0.416 | 0.0877 | 0.4334 |
| 93.0 | A | 0.1028 | 0.390 | -0.0132 | 0.1250 |
| 93.9 | A | 0.0987 | 0.362 | -0.0224 | 0.1790 |
| 97.7 | A | 0.0743 | 0.171 | 0.0007 | 0.0424 |
| 99.8 | A | 0.1840 | 0.413 | -0.0306 | 0.3676 |
| 100.8 | A | 0.1386 | 0.802 | -0.1008 | 0.3152 |
| 106.0 | A | 0.1073 | 0.178 | 0.0053 | 0.0692 |
| 107.0 | A | 0.1309 | 0.317 | 0.0266 | 0.1578 |
| 110.1 | A | 0.0695 | 0.627 | 0.0390 | 0.1225 |
| 111.1 | A | 0.2760 | 0.338 | 0.0975 | 0.3679 |
| 114.1 | A | 0.0646 | 0.776 | 0.0028 | 0.2121 |
| 119.5 | A | 0.0371 | 0.515 | -0.0048 | 0.0714 |
| 121.4 | A | 0.0837 | 0.213 | 0.0209 | 0.0429 |
| 124.2 | A | 0.1434 | 0.210 | -0.0008 | 0.0985 |
| 124.7 | A | 0.1214 | 0.209 | 0.0227 | 0.0528 |
| 128.9 | A | 0.0885 | 0.253 | 0.0179 | 0.0368 |
| 131.0 | A | 0.1677 | 0.491 | -0.1384 | 0.2101 |
| 133.8 | A | 0.0582 | 0.797 | 0.0153 | 0.1329 |
| 139.2 | A | 0.1408 | 0.452 | -0.0269 | 0.0952 |
| 141.2 | A | 0.1018 | 0.162 | 0.0003 | 0.0403 |
| 143.4 | A | 0.3412 | 0.315 | -0.0533 | 0.2094 |
| 148.4 | A | 0.3134 | 0.178 | 0.0533 | 0.0844 |
| 158.1 | A | 0.6633 | 0.344 | -0.0162 | 0.2938 |
| 160.6 | A | 0.4177 | 0.548 | -0.0316 | 0.3135 |
| 169.3 | A | 0.2378 | 0.163 | -0.0014 | 0.0491 |
| 175.5 | A | 0.1512 | 0.202 | -0.0003 | 0.0602 |
| 179.7 | A | 0.6825 | 0.685 | 0.4964 | 0.4964 |
| 187.7 | A | 0.4007 | 0.300 | 0.0052 | 0.1475 |
| 188.2 | A | 0.4151 | 0.415 | -0.0176 | 0.1792 |
| 196.3 | A | 0.1923 | 0.553 | -0.0743 | 0.0951 |
| 196.7 | A | 0.0317 | 0.757 | 0.0005 | 0.0262 |
| 199.2 | A | 0.1595 | 0.342 | -0.0028 | 0.0426 |
| 201.3 | A | 0.2402 | 0.360 | -0.0595 | 0.0822 |
| 204.6 | A | 0.3550 | 0.402 | 0.0025 | 0.1038 |
| 206.2 | A | 0.3462 | 0.359 | -0.0589 | 0.0950 |
| 211.6 | A | 0.5364 | 0.355 | -0.0156 | 0.1563 |
| 213.4 | A | 0.6538 | 0.454 | 0.0295 | 0.2047 |
| 219.6 | A | 0.2501 | 0.125 | -0.0033 | 0.0169 |
| 221.5 | A | 0.1039 | 0.460 | 0.0106 | 0.0326 |
| 223.2 | A | 0.0712 | 0.225 | 0.0061 | 0.0080 |
| 226.7 | A | 0.5045 | 0.370 | -0.0708 | 0.1448 |
| 229.7 | A | 0.1350 | 0.281 | 0.0198 | 0.0360 |
| 236.3 | A | 0.1132 | 0.292 | -0.0033 | 0.0214 |
| 238.2 | A | 0.0988 | 0.270 | 0.0188 | 0.0188 |
| 261.8 | A | 0.5188 | 0.184 | 0.0044 | 0.0458 |
| 266.2 | A | 0.1310 | 0.267 | 0.0072 | 0.0187 |
| 291.0 | A | 0.3489 | 0.126 | 0.0013 | 0.0256 |
| 294.3 | A | 0.2004 | 0.531 | -0.0358 | 0.0476 |
| 300.5 | A | 0.5263 | 0.407 | -0.0657 | 0.1013 |
| 302.0 | A | 0.2421 | 0.227 | -0.0130 | 0.0182 |
| 304.8 | A | 0.0841 | 0.496 | 0.0085 | 0.0143 |
| 333.0 | A | 0.2537 | 0.885 | -0.0177 | 0.0740 |
| 338.1 | A | 0.5707 | 0.503 | -0.0616 | 0.0616 |
| 349.8 | A | 0.4495 | 0.163 | 0.0160 | 0.0254 |
| 389.5 | A | 0.2964 | 0.637 | 0.0112 | 0.0385 |
| 393.1 | A | 0.4761 | 0.505 | -0.0064 | 0.0411 |
| 465.2 | A | 1.0768 | 0.307 | -0.0210 | 0.0582 |
| 472.0 | A | 0.0365 | 2.409 | 0.0011 | 0.0107 |
| 480.2 | A | 0.1845 | 2.419 | 0.0138 | 0.0522 |
| 482.2 | A | 0.5599 | 0.865 | 0.0001 | 0.0766 |
| 488.3 | A | 0.0794 | 1.299 | 0.0085 | 0.0162 |
| 489.6 | A | 0.5315 | 0.134 | -0.0013 | 0.0102 |
| 496.3 | A | 0.8775 | 0.757 | 0.0056 | 0.1038 |
| 507.0 | A | 0.2711 | 2.476 | 0.0503 | 0.0813 |
| 512.3 | A | 0.3621 | 1.724 | -0.0114 | 0.0826 |
| 513.1 | A | 0.6717 | 1.218 | 0.0123 | 0.1143 |
| 515.4 | A | 0.4275 | 1.132 | 0.0306 | 0.0805 |
| 546.7 | A | 0.0627 | 4.601 | 0.0200 | 0.0390 |

Together with the electrons' part, the tensor at zero strain is:

```
-4.462   2.865   0.156
-0.091   5.200  -0.116
 1.841  -2.592   0.063
 0.010   0.245  -0.315
-0.192   0.071   0.181
 0.274   1.737   0.023
```

So r₂₂ is 0.795 from the electrons plus 4.405 from the ions, or 5.200 pm/V. The estimate for d gives an error under 0.001, an error of 0.0235 Å² in each atom's Raman slopes 0.065, the tests of the frequencies 0.007 and the error of ε∞ 0.011, which is 0.066 in quadrature. A slow field also strains the crystal, which adds a part that isn't included. The light's frequency is taken as zero.

The error bars are numerical, and rounded up. They leave out the functional's own error, which is usually the larger, and all effects of temperature.

## Ordering F1-3 (P1)

It stands for 20% of the polymorph at 300 K. Its modes are its own, so what follows isn't averaged with other orderings.

The modes are from r²SCAN+rVV10, and the response to a field from r²SCAN, in our DFT code.

A field changes the inverse of ε∞ by r times the field, which is the linear electro-optic effect. In a field too fast for the crystal to change its shape, r has two parts. The electrons' is −4d/n⁴ along a principal axis, from the second-harmonic tensor d that was calculated with the piezoelectricity. In pm/V, with the light's pairs xx, yy, zz, yz, xz and xy as rows and the field along x, y and z as columns, it is:

```
 1.157   0.079  -0.006
-0.420  -0.906  -0.007
-0.062   0.120   0.013
-0.010  -0.008   0.108
-0.007  -0.010  -0.055
 0.111  -0.452  -0.009
```

The ions' part comes from modes that both carry a dipole p and have a Raman tensor R. A field E moves the mode by p·E/ω², which changes ε∞ by 4πR/V times that. The dipoles and tensors are those calculated for the infrared and Raman spectra. Each mode gives the following to r₁₁, the largest entry of the whole, and to its own largest entry, in pm/V:

| cm⁻¹ | Symmetry | Size of p (e/√amu) | Size of R (Å²/√amu) | To r₁₁ | Its largest |
| --- | --- | --- | --- | --- | --- |
| 20.9 | A | 0.0424 | 0.142 | 0.7758 | 0.7758 |
| 22.7 | A | 0.0477 | 0.143 | 0.4335 | 0.4335 |
| 29.9 | A | 0.1420 | 0.325 | -0.5136 | 1.8034 |
| 34.9 | A | 0.1541 | 0.322 | 1.2513 | 1.3358 |
| 37.5 | A | 0.1342 | 0.406 | 0.9947 | 1.2374 |
| 42.6 | A | 0.0950 | 0.322 | -0.4656 | 0.8738 |
| 49.9 | A | 0.0682 | 0.201 | 0.0843 | 0.2125 |
| 51.6 | A | 0.1257 | 0.278 | 0.4040 | 0.7261 |
| 57.2 | A | 0.0764 | 0.201 | 0.0004 | 0.1964 |
| 65.8 | A | 0.0716 | 0.349 | 0.3128 | 0.3128 |
| 67.4 | A | 0.0522 | 0.252 | -0.0559 | 0.1343 |
| 67.7 | A | 0.0271 | 0.131 | -0.0054 | 0.0363 |
| 72.3 | A | 0.3194 | 0.517 | -0.2407 | 1.0853 |
| 76.7 | A | 0.3280 | 0.514 | 0.6867 | 1.2507 |
| 78.5 | A | 0.2547 | 0.338 | 0.0775 | 0.5114 |
| 80.8 | A | 0.0714 | 0.281 | 0.0067 | 0.1547 |
| 82.6 | A | 0.1751 | 0.408 | 0.0624 | 0.3324 |
| 84.0 | A | 0.0693 | 0.226 | 0.0126 | 0.1090 |
| 84.7 | A | 0.1342 | 0.420 | 0.0781 | 0.2961 |
| 89.3 | A | 0.1894 | 0.250 | 0.0583 | 0.1245 |
| 93.4 | A | 0.1109 | 0.360 | -0.1031 | 0.1344 |
| 95.7 | A | 0.0678 | 0.344 | -0.0238 | 0.0636 |
| 97.7 | A | 0.0800 | 0.690 | -0.1993 | 0.1993 |
| 99.2 | A | 0.1051 | 0.330 | -0.0300 | 0.1124 |
| 103.6 | A | 0.0856 | 0.790 | -0.2102 | 0.2102 |
| 106.4 | A | 0.0674 | 0.373 | 0.0170 | 0.0752 |
| 107.1 | A | 0.0238 | 0.105 | -0.0008 | 0.0069 |
| 111.3 | A | 0.0797 | 0.778 | 0.0299 | 0.2889 |
| 112.0 | A | 0.0887 | 0.654 | -0.0016 | 0.2034 |
| 114.2 | A | 0.1725 | 0.239 | 0.0041 | 0.1003 |
| 119.5 | A | 0.2849 | 0.312 | 0.1319 | 0.2599 |
| 121.2 | A | 0.2266 | 0.383 | 0.0108 | 0.2531 |
| 122.2 | A | 0.1529 | 0.341 | -0.0736 | 0.1238 |
| 125.8 | A | 0.2036 | 0.323 | 0.0405 | 0.1892 |
| 128.4 | A | 0.1061 | 0.327 | 0.0533 | 0.0559 |
| 133.0 | A | 0.1944 | 0.225 | -0.0160 | 0.1160 |
| 134.6 | A | 0.1307 | 0.159 | -0.0123 | 0.0572 |
| 137.7 | A | 0.1730 | 0.444 | 0.0523 | 0.1857 |
| 140.7 | A | 0.1976 | 0.297 | -0.0471 | 0.1153 |
| 141.2 | A | 0.1872 | 0.759 | -0.1251 | 0.3166 |
| 145.4 | A | 0.3256 | 0.161 | 0.0517 | 0.1198 |
| 160.5 | A | 0.4067 | 0.503 | 0.0269 | 0.2456 |
| 161.8 | A | 0.6530 | 0.346 | 0.0367 | 0.2276 |
| 166.8 | A | 0.1986 | 0.388 | 0.0058 | 0.0891 |
| 173.8 | A | 0.1528 | 0.303 | 0.0204 | 0.0621 |
| 179.1 | A | 0.4827 | 0.611 | 0.2629 | 0.3445 |
| 184.3 | A | 0.5365 | 0.509 | 0.0999 | 0.3116 |
| 186.6 | A | 0.4710 | 0.370 | 0.2058 | 0.2058 |
| 194.4 | A | 0.1266 | 0.301 | -0.0242 | 0.0291 |
| 195.6 | A | 0.2445 | 0.671 | -0.0303 | 0.2139 |
| 197.4 | A | 0.1183 | 0.521 | -0.0589 | 0.0621 |
| 199.3 | A | 0.1130 | 0.272 | 0.0010 | 0.0231 |
| 202.3 | A | 0.3573 | 0.420 | -0.0075 | 0.1469 |
| 204.0 | A | 0.2444 | 0.262 | 0.0074 | 0.0590 |
| 210.0 | A | 0.3890 | 0.660 | -0.0626 | 0.1713 |
| 212.5 | A | 0.7437 | 0.339 | -0.1361 | 0.1562 |
| 218.9 | A | 0.4409 | 0.288 | -0.0212 | 0.1166 |
| 221.3 | A | 0.2675 | 0.230 | 0.0160 | 0.0396 |
| 222.3 | A | 0.1594 | 0.108 | 0.0107 | 0.0107 |
| 226.2 | A | 0.3509 | 0.410 | 0.0958 | 0.0958 |
| 233.1 | A | 0.0980 | 0.282 | 0.0003 | 0.0220 |
| 237.1 | A | 0.0210 | 0.489 | -0.0065 | 0.0065 |
| 237.5 | A | 0.1324 | 0.339 | -0.0211 | 0.0344 |
| 262.7 | A | 0.5301 | 0.163 | 0.0000 | 0.0432 |
| 269.0 | A | 0.1164 | 0.176 | 0.0058 | 0.0203 |
| 288.0 | A | 0.3572 | 0.155 | 0.0013 | 0.0259 |
| 291.6 | A | 0.1386 | 0.283 | -0.0004 | 0.0325 |
| 301.3 | A | 0.5312 | 0.497 | 0.0372 | 0.1196 |
| 302.6 | A | 0.3532 | 0.292 | 0.0229 | 0.0363 |
| 304.1 | A | 0.1973 | 0.526 | 0.0196 | 0.0464 |
| 332.5 | A | 0.0473 | 0.901 | -0.0004 | 0.0124 |
| 336.1 | A | 0.6087 | 0.385 | -0.0422 | 0.0712 |
| 362.5 | A | 0.4696 | 0.969 | 0.0978 | 0.1917 |
| 388.8 | A | 0.1978 | 0.725 | 0.0088 | 0.0338 |
| 391.4 | A | 0.5030 | 0.586 | 0.0589 | 0.0772 |
| 466.3 | A | 1.0611 | 0.372 | 0.0233 | 0.0633 |
| 471.5 | A | 0.1360 | 2.155 | -0.0008 | 0.0449 |
| 481.5 | A | 0.3775 | 0.653 | 0.0346 | 0.0366 |
| 485.6 | A | 0.1695 | 1.757 | -0.0031 | 0.0451 |
| 492.5 | A | 0.4366 | 2.855 | 0.2539 | 0.2539 |
| 494.3 | A | 0.5230 | 1.121 | 0.0299 | 0.1128 |
| 495.8 | A | 0.8489 | 1.160 | 0.0090 | 0.1693 |
| 504.8 | A | 0.5737 | 1.133 | -0.0257 | 0.0519 |
| 508.8 | A | 0.5288 | 1.551 | 0.0163 | 0.0822 |
| 512.3 | A | 0.3731 | 0.670 | -0.0002 | 0.0481 |
| 515.8 | A | 0.3847 | 1.755 | -0.0946 | 0.1052 |
| 546.1 | A | 0.0943 | 4.589 | -0.0212 | 0.0710 |

Together with the electrons' part, the tensor at zero strain is:

```
 5.516  -1.868   0.261
-0.832  -0.879  -0.186
-1.682   2.892   0.048
 0.462  -0.369   0.377
 0.015  -0.249  -0.092
-0.560   0.330  -0.025
```

So r₁₁ is 1.157 from the electrons plus 4.359 from the ions, or 5.516 pm/V. The estimate for d gives an error under 0.001, an error of 0.0362 Å² in each atom's Raman slopes 0.085, the tests of the frequencies 0.023 and the error of ε∞ 0.009, which is 0.089 in quadrature. A slow field also strains the crystal, which adds a part that isn't included. The light's frequency is taken as zero.

The error bars are numerical, and rounded up. They leave out the functional's own error, which is usually the larger, and all effects of temperature.

## Ordering F1-4 (P1)

It stands for 13% of the polymorph at 300 K. Its modes are its own, so what follows isn't averaged with other orderings.

The modes are from r²SCAN+rVV10, and the response to a field from r²SCAN, in our DFT code.

A field changes the inverse of ε∞ by r times the field, which is the linear electro-optic effect. In a field too fast for the crystal to change its shape, r has two parts. The electrons' is −4d/n⁴ along a principal axis, from the second-harmonic tensor d that was calculated with the piezoelectricity. In pm/V, with the light's pairs xx, yy, zz, yz, xz and xy as rows and the field along x, y and z as columns, it is:

```
-1.100  -0.139  -0.005
 0.400   0.775  -0.016
 0.063  -0.116   0.023
-0.009  -0.018  -0.104
-0.006  -0.010   0.056
-0.163   0.427  -0.008
```

The ions' part comes from modes that both carry a dipole p and have a Raman tensor R. A field E moves the mode by p·E/ω², which changes ε∞ by 4πR/V times that. The dipoles and tensors are those calculated for the infrared and Raman spectra. Each mode gives the following to r₁₁, the largest entry of the whole, and to its own largest entry, in pm/V:

| cm⁻¹ | Symmetry | Size of p (e/√amu) | Size of R (Å²/√amu) | To r₁₁ | Its largest |
| --- | --- | --- | --- | --- | --- |
| 21.1 | A | 0.0188 | 0.138 | -0.3379 | 0.3379 |
| 22.8 | A | 0.0283 | 0.135 | -0.2664 | 0.2664 |
| 30.3 | A | 0.1660 | 0.323 | -0.1216 | 2.0830 |
| 34.8 | A | 0.1554 | 0.341 | -1.5066 | 1.5066 |
| 38.3 | A | 0.1139 | 0.407 | -0.8063 | 0.9732 |
| 47.0 | A | 0.0925 | 0.396 | 0.2821 | 0.9856 |
| 49.8 | A | 0.0538 | 0.115 | -0.0447 | 0.0835 |
| 54.3 | A | 0.1186 | 0.374 | -0.2105 | 0.8013 |
| 55.2 | A | 0.1026 | 0.325 | -0.0506 | 0.3617 |
| 64.5 | A | 0.1309 | 0.290 | -0.1616 | 0.3774 |
| 67.1 | A | 0.0646 | 0.156 | 0.0136 | 0.0685 |
| 69.3 | A | 0.0338 | 0.478 | 0.0187 | 0.1456 |
| 71.7 | A | 0.3499 | 0.392 | -0.1507 | 0.9678 |
| 75.8 | A | 0.1698 | 0.208 | -0.2262 | 0.2262 |
| 79.0 | A | 0.1959 | 0.288 | -0.2866 | 0.3775 |
| 81.1 | A | 0.0915 | 0.185 | 0.0414 | 0.0494 |
| 82.7 | A | 0.3558 | 0.438 | 0.1848 | 0.4850 |
| 84.4 | A | 0.0989 | 0.319 | -0.1138 | 0.1612 |
| 87.1 | A | 0.0572 | 0.356 | -0.0394 | 0.1410 |
| 88.0 | A | 0.0554 | 0.454 | 0.0391 | 0.1327 |
| 91.1 | A | 0.0946 | 0.342 | 0.1042 | 0.1173 |
| 95.0 | A | 0.0414 | 0.337 | -0.0040 | 0.0385 |
| 96.4 | A | 0.0824 | 0.703 | 0.1752 | 0.1752 |
| 98.9 | A | 0.1689 | 0.382 | 0.0112 | 0.1681 |
| 101.8 | A | 0.0889 | 0.522 | 0.0592 | 0.1983 |
| 103.4 | A | 0.0761 | 0.536 | -0.0031 | 0.1441 |
| 105.4 | A | 0.0696 | 0.257 | 0.0172 | 0.0446 |
| 110.4 | A | 0.1382 | 0.475 | -0.0085 | 0.3821 |
| 114.3 | A | 0.0878 | 0.758 | -0.0216 | 0.3289 |
| 117.6 | A | 0.2256 | 0.651 | -0.0676 | 0.6443 |
| 118.0 | A | 0.1664 | 0.500 | 0.0043 | 0.2835 |
| 121.6 | A | 0.2105 | 0.241 | 0.0184 | 0.1171 |
| 123.1 | A | 0.2317 | 0.290 | 0.0140 | 0.1446 |
| 125.9 | A | 0.0606 | 0.337 | -0.0338 | 0.0387 |
| 129.8 | A | 0.0640 | 0.285 | -0.0367 | 0.0411 |
| 131.4 | A | 0.1370 | 0.275 | -0.0200 | 0.0813 |
| 136.1 | A | 0.1508 | 0.254 | -0.0007 | 0.0917 |
| 137.7 | A | 0.1641 | 0.522 | -0.0150 | 0.1611 |
| 138.9 | A | 0.2120 | 0.742 | 0.0887 | 0.3833 |
| 143.5 | A | 0.2884 | 0.110 | -0.0170 | 0.0451 |
| 146.4 | A | 0.3725 | 0.168 | -0.1134 | 0.1134 |
| 159.0 | A | 0.6933 | 0.233 | -0.0211 | 0.2328 |
| 160.0 | A | 0.2447 | 0.572 | -0.0259 | 0.1557 |
| 166.9 | A | 0.1771 | 0.494 | -0.0389 | 0.1005 |
| 174.7 | A | 0.1714 | 0.406 | -0.0148 | 0.0977 |
| 178.9 | A | 0.6533 | 0.594 | -0.3705 | 0.5162 |
| 186.1 | A | 0.2949 | 0.518 | -0.0426 | 0.1877 |
| 189.4 | A | 0.4057 | 0.188 | -0.0422 | 0.0835 |
| 193.1 | A | 0.2280 | 0.424 | 0.0850 | 0.0850 |
| 196.6 | A | 0.2946 | 0.371 | 0.0241 | 0.1543 |
| 198.5 | A | 0.0983 | 0.591 | -0.0300 | 0.0620 |
| 201.5 | A | 0.1478 | 0.405 | 0.0050 | 0.0417 |
| 204.4 | A | 0.3445 | 0.159 | 0.0004 | 0.0295 |
| 205.7 | A | 0.2850 | 0.412 | 0.0127 | 0.1144 |
| 208.9 | A | 0.5399 | 0.515 | 0.0943 | 0.1831 |
| 210.4 | A | 0.6496 | 0.390 | 0.0746 | 0.1655 |
| 219.6 | A | 0.2848 | 0.265 | -0.0299 | 0.0656 |
| 220.2 | A | 0.4066 | 0.337 | -0.0176 | 0.1306 |
| 220.5 | A | 0.0925 | 0.133 | -0.0002 | 0.0063 |
| 228.1 | A | 0.3746 | 0.404 | -0.0944 | 0.0944 |
| 232.0 | A | 0.0701 | 0.258 | 0.0030 | 0.0105 |
| 235.9 | A | 0.0296 | 0.565 | -0.0011 | 0.0132 |
| 239.5 | A | 0.1848 | 0.419 | 0.0422 | 0.0568 |
| 261.6 | A | 0.5091 | 0.170 | 0.0007 | 0.0451 |
| 265.0 | A | 0.1680 | 0.190 | -0.0142 | 0.0172 |
| 288.4 | A | 0.3740 | 0.182 | -0.0041 | 0.0310 |
| 295.4 | A | 0.1068 | 0.334 | -0.0009 | 0.0289 |
| 298.5 | A | 0.5907 | 0.591 | -0.1025 | 0.1376 |
| 303.0 | A | 0.1663 | 0.168 | 0.0007 | 0.0130 |
| 303.4 | A | 0.1795 | 0.524 | -0.0102 | 0.0433 |
| 332.3 | A | 0.2541 | 0.872 | 0.0096 | 0.0618 |
| 337.5 | A | 0.5669 | 0.496 | 0.0325 | 0.0572 |
| 360.3 | A | 0.4623 | 1.102 | -0.1119 | 0.2128 |
| 388.4 | A | 0.0350 | 0.667 | -0.0003 | 0.0049 |
| 390.1 | A | 0.5463 | 0.511 | -0.0532 | 0.0917 |
| 462.9 | A | 1.0106 | 0.425 | -0.0138 | 0.0710 |
| 472.1 | A | 0.2299 | 2.341 | 0.0017 | 0.0899 |
| 479.9 | A | 0.4189 | 1.163 | -0.0553 | 0.0598 |
| 482.8 | A | 0.3680 | 1.043 | -0.0282 | 0.0432 |
| 490.6 | A | 0.4978 | 2.906 | -0.2645 | 0.2645 |
| 492.1 | A | 0.3139 | 1.352 | -0.0057 | 0.0542 |
| 494.8 | A | 0.8884 | 1.312 | -0.0114 | 0.2001 |
| 504.6 | A | 0.5413 | 1.135 | 0.0272 | 0.0822 |
| 508.2 | A | 0.5349 | 1.640 | -0.0041 | 0.1072 |
| 512.0 | A | 0.4123 | 0.680 | 0.0002 | 0.0506 |
| 515.2 | A | 0.3820 | 1.353 | 0.0753 | 0.0753 |
| 544.1 | A | 0.1165 | 4.638 | 0.0385 | 0.0780 |

Together with the electrons' part, the tensor at zero strain is:

```
-5.573   2.181   0.237
 0.336   0.525  -0.253
 1.690  -2.881   0.066
 0.402  -0.358  -0.425
 0.093  -0.328   0.170
 0.136  -0.603  -0.042
```

So r₁₁ is -1.100 from the electrons plus -4.474 from the ions, or -5.573 pm/V. The estimate for d gives an error under 0.001, an error of 0.0309 Å² in each atom's Raman slopes 0.066, the tests of the frequencies 0.020 and the error of ε∞ 0.009, which is 0.070 in quadrature. A slow field also strains the crystal, which adds a part that isn't included. The light's frequency is taken as zero.

The error bars are numerical, and rounded up. They leave out the functional's own error, which is usually the larger, and all effects of temperature.
